# Local structure and the atoms' vibrations: MnAsTe4F, polymorph S26

The nominal charges in MnAsTe4F are Mn +4, As +5, Te -2 and F -1.

Local structure and the atoms' vibrations of polymorph S26: near contacts, from the learned potential's harmonic phonons
| Pair | Contacts in the primitive cell | Mean length (Å) | Static variance (Å²) | Thermal σ² at 20 K (Å²) | At 300 K | Range of lengths (Å) | Range of σ² at 300 K |
| --- | --- | --- | --- | --- | --- | --- | --- |
| F–F | 2 | 2.614 | 0.0007 | 0.0053 | 0.0093 | 2.588 to 2.639 | 0.0088 to 0.0099 |
| Mn–F | 6 | 2.141 | 0.0034 | 0.0043 | 0.0087 | 2.077 to 2.233 | 0.0058 to 0.0137 |
| Te–F | 4 | 3.259 | 0.0030 | 0.0056 | 0.0190 | 3.167 to 3.305 | 0.0138 to 0.0273 |
| Mn–Te from 2.76 Å | 4 | 2.797 | 0.0028 | 0.0026 | 0.0076 | 2.759 to 2.888 | 0.0060 to 0.0110 |
| Mn–Te from 3.17 Å | 1 | 3.175 | 0.0000 | 0.0047 | 0.0260 | 3.175 to 3.175 | 0.0260 to 0.0260 |
| Te–As | 6 | 2.663 | 0.0014 | 0.0020 | 0.0050 | 2.616 to 2.713 | 0.0037 to 0.0065 |
| Te–Te | 4 | 2.802 | 0.0031 | 0.0017 | 0.0051 | 2.734 to 2.874 | 0.0035 to 0.0071 |

The atoms' vibrations in S26, where β is the reduced partition function ratio for a nominal isotope one unit heavier than the element's mean mass
| Element | Kinetic energy at 300 K (meV) | Mean force constant (N/m) | 1000 ln β per mass unit at 300 K | At 600 K |
| --- | --- | --- | --- | --- |
| F | 44.25 | 86 | 10.57 | 2.73 |
| Mn | 41.19 | 108 | 1.67 | 0.42 |
| As | 40.65 | 113 | 0.95 | 0.24 |
| Te | 39.65 | 89 | 0.26 | 0.07 |

Limits and warnings
The motion is harmonic, so the peaks are symmetric. These values have no error bar of their own.
For these phonons DFT's structure of S26 was relaxed afresh in the learned potential, which changed it by −1.8% in volume and up to 0.46 Å in an atom's place. The phonons are those of the result, which can differ from the search's structure too.
With the force constants interpolated between the supercell's own wave vectors, S26 has imaginary modes down to 0.43i THz, which are left out of any sum that meets them. At q = (0, 0, 1/2) in the conventional cell's reciprocal axes, interpolation gives 0.43i THz, and a supercell that holds that wave vector gives 0.34 THz. So that mode is an artefact of the interpolation. False softness tends to overstate the atoms' thermal motion, and makes other values that hang on the lowest modes less sure.
The potential has no spins, so magnetic order, its heat capacity and its coupling to the lattice are left out.
In S26 40% of the rms force at 600 K isn't harmonic, so its values at that temperature and above are rough.
No separate long-range electric term is added to the phonons, so the splitting of longitudinal from transverse optical modes is missing at Γ and rough near it.
A shell ends at the widest gap in its distances that begins within 1.35 times the shortest. For loose contacts a small change of structure can move that end far, so their counts and means can't be compared between polymorphs. The F–F contacts stop at 2.639 Å, and the next is at 4.200 Å. The Te–F contacts stop at 3.305 Å, and the next is at 3.561 Å.

Wall time and hardware
The phonons, the pair distributions and the neutron spectra together, in the learned potential, for S26 (14 atoms in the cell): 5 s on one H100 and 20 CPU cores, both shared with up to five other calculations.
